# More states and competing phases in DFT: ZrBClO3

DFT here is VASP in r²SCAN+rVV10.

S5, as DFT relaxed it:
P21/m; a 5.635, b 6.420, c 8.249, α 90.0, β 102.4, γ 90.0
Zr 2e 0.629 0.750 0.504
Zr 2e 0.049 0.750 0.911
B 2e 0.858 0.250 0.484
B 2e 0.908 0.750 0.204
Cl 2e 0.403 0.250 0.190
Cl 2e 0.425 0.750 0.160
O 4f 0.085 0.073 0.888
O 4f 0.700 0.426 0.495
O 2e 0.078 0.250 0.629
O 2e 0.016 0.750 0.656
Zr has 7 or 8 Cl/O at 2.07–2.82 Å; B has 3 or 4 O at 1.36–1.53 Å.

The relaxation of S5 on the coarser k-mesh, printed by the script:
step   energy/eV  volume/Å³  force/(eV/Å)  pressure/GPa  cycles
   1  -288.57766    288.853        0.1919         1.857       9
   2  -288.60134    291.492         0.011         0.005      11

VASP's OSZICAR for S5, on the final 4×4×3 k-mesh:
       N       E                     dE             d eps       ncg     rms          rms(c)
DAV:   1    -0.288928920228E+03   -0.28893E+03   -0.76904E+00  5872   0.155E+01    0.322E+00
DAV:   2    -0.288648983576E+03    0.27994E+00   -0.48689E-01  7208   0.627E+00    0.156E+00
DAV:   3    -0.288638944828E+03    0.10039E-01   -0.13192E-01  6584   0.142E+00    0.807E-01
DAV:   4    -0.288640040221E+03   -0.10954E-02   -0.39638E-02  7032   0.153E+00    0.328E-01
DAV:   5    -0.288637577114E+03    0.24631E-02   -0.74921E-03  7056   0.696E-01    0.104E-01
DAV:   6    -0.288637625582E+03   -0.48468E-04   -0.15958E-03  6832   0.222E-01    0.324E-02
DAV:   7    -0.288637620641E+03    0.49403E-05   -0.11708E-04  6472   0.794E-02    0.277E-02
DAV:   8    -0.288637609980E+03    0.10662E-04   -0.87484E-05  6336   0.751E-02    0.978E-03
DAV:   9    -0.288637606437E+03    0.35423E-05   -0.11718E-05  3480   0.405E-02
   1 F= -.28863761E+03 E0= -.28863761E+03  d E =-.718690E-14

S6, as DFT relaxed it:
Pm; a 5.735, b 6.442, c 17.899, α 90.0, β 94.1, γ 90.0
Zr 1b 0.817 0.500 0.819
Zr 1a 0.145 0.000 0.180
Zr 1a 0.568 0.000 0.816
Zr 1b 0.394 0.500 0.183
Zr 1a 0.939 0.000 0.356
Zr 1b 0.023 0.500 0.643
Zr 1b 0.689 0.500 0.358
Zr 1a 0.273 0.000 0.641
B 1a 0.020 0.000 0.798
B 1b 0.356 0.500 0.800
B 1b 0.942 0.500 0.201
B 1a 0.607 0.000 0.199
B 1b 0.165 0.500 0.353
B 1a 0.477 0.000 0.344
B 1a 0.798 0.000 0.646
B 1b 0.485 0.500 0.654
Cl 1a 0.999 0.000 0.055
Cl 1b 0.957 0.500 0.945
Cl 1b 0.485 0.500 0.056
Cl 1a 0.480 0.000 0.943
Cl 1b 0.868 0.500 0.512
Cl 1a 0.095 0.000 0.487
Cl 1a 0.595 0.000 0.547
Cl 1b 0.368 0.500 0.452
O 2c 0.489 0.326 0.815
O 1a 0.826 0.000 0.235
O 1b 0.738 0.500 0.237
O 2c 0.896 0.175 0.815
O 1a 0.224 0.000 0.762
O 2c 0.066 0.325 0.184
O 2c 0.474 0.826 0.184
O 1b 0.136 0.500 0.763
O 2c 0.613 0.826 0.360
O 1b 0.701 0.500 0.692
O 2c 0.952 0.176 0.644
O 2c 0.011 0.676 0.355
O 1b 0.346 0.500 0.302
O 2c 0.350 0.326 0.639
O 1a 0.262 0.000 0.307
O 1a 0.616 0.000 0.697
Zr has 7 or 8 Cl/O at 2.10–2.87 Å; B has 3 or 4 Cl/O at 1.36–2.06 Å.

The relaxation of S6 on the coarser k-mesh, printed by the script:
step   energy/eV  volume/Å³  force/(eV/Å)  pressure/GPa  cycles
   1  -577.10476    659.764        0.3088         1.335       8
   2  -577.10263    668.339        0.3066         0.826      10
   3  -577.15608    659.584        0.0341          0.16      10
   4  -577.15671    659.596        0.0333         0.005      12

VASP's OSZICAR for S6, on the final 4×4×2 k-mesh:
       N       E                     dE             d eps       ncg     rms          rms(c)
DAV:   1    -0.577552045000E+03   -0.57755E+03   -0.14791E+01 10360   0.165E+01    0.404E+00
DAV:   2    -0.577212298532E+03    0.33975E+00   -0.63583E-01 11952   0.454E+00    0.210E+00
DAV:   3    -0.577182904506E+03    0.29394E-01   -0.24652E-01 10176   0.137E+00    0.841E-01
DAV:   4    -0.577184027143E+03   -0.11226E-02   -0.47142E-02 11568   0.126E+00    0.329E-01
DAV:   5    -0.577181728443E+03    0.22987E-02   -0.91479E-03 11688   0.526E-01    0.133E-01
DAV:   6    -0.577181626866E+03    0.10158E-03   -0.12159E-03 11360   0.147E-01    0.466E-02
DAV:   7    -0.577181596490E+03    0.30376E-04   -0.93606E-05  9488   0.449E-02    0.197E-02
DAV:   8    -0.577181592508E+03    0.39814E-05   -0.17083E-05  5872   0.240E-02
   1 F= -.57718159E+03 E0= -.57718159E+03  d E =-.203433E-13

S7, as DFT relaxed it:
Pnma; a 16.206, b 6.404, c 5.775, α 90.0, β 90.0, γ 90.0
Zr 4c 0.340 0.750 0.994
Zr 4c 0.349 0.250 0.751
B 4c 0.342 0.250 0.224
B 4c 0.327 0.750 0.539
Cl 4c 0.512 0.250 0.884
Cl 4c 0.551 0.750 0.601
O 8d 0.347 0.925 0.668
O 4c 0.713 0.250 0.669
O 8d 0.657 0.573 0.930
O 4c 0.285 0.250 0.417
Zr has 7 or 8 Cl/O at 2.08–2.75 Å; B has 3 or 4 Cl/O at 1.37–2.00 Å.

The relaxation of S7 on the coarser k-mesh, printed by the script:
step   energy/eV  volume/Å³  force/(eV/Å)  pressure/GPa  cycles
   1  -577.01872    593.807        0.2466         1.765       8
   2   -577.0764    599.344        0.0205        -0.017      12

VASP's OSZICAR for S7, on the final 4×4×2 k-mesh:
       N       E                     dE             d eps       ncg     rms          rms(c)
DAV:   1    -0.577559753329E+03   -0.57756E+03   -0.14861E+01 10200   0.165E+01    0.406E+00
DAV:   2    -0.577195844343E+03    0.36391E+00   -0.70364E-01 12192   0.506E+00    0.210E+00
DAV:   3    -0.577164417484E+03    0.31427E-01   -0.23878E-01  9792   0.131E+00    0.883E-01
DAV:   4    -0.577166256891E+03   -0.18394E-02   -0.50001E-02 11632   0.131E+00    0.346E-01
DAV:   5    -0.577163759147E+03    0.24977E-02   -0.98258E-03 11952   0.551E-01    0.146E-01
DAV:   6    -0.577163628155E+03    0.13099E-03   -0.13971E-03 11472   0.142E-01    0.489E-02
DAV:   7    -0.577163580616E+03    0.47539E-04   -0.11470E-04  9336   0.459E-02    0.203E-02
DAV:   8    -0.577163572732E+03    0.78832E-05   -0.15891E-05  5808   0.257E-02
   1 F= -.57716357E+03 E0= -.57716357E+03  d E =-.723442E-35

S8, as DFT relaxed it:
P21/m; a 5.592, b 6.433, c 8.163, α 90.0, β 100.2, γ 90.0
Zr 2e 0.631 0.750 0.990
Zr 2e 0.057 0.250 0.412
B 2e 0.859 0.250 0.018
B 2e 0.911 0.250 0.705
Cl 2e 0.438 0.750 0.679
Cl 2e 0.404 0.250 0.677
O 4f 0.099 0.574 0.391
O 4f 0.698 0.427 0.009
O 2e 0.060 0.250 0.160
O 2e 0.010 0.750 0.127
Zr has 7 or 8 Cl/O at 2.06–2.75 Å; B has 3 or 4 O at 1.36–1.50 Å.

The relaxation of S8 on the coarser k-mesh, printed by the script:
step   energy/eV  volume/Å³  force/(eV/Å)  pressure/GPa  cycles
   1  -288.50083    286.472        0.1791         1.927       9
   2  -288.52399    288.956         0.035        -0.033      12

VASP's OSZICAR for S8, on the final 4×4×3 k-mesh:
       N       E                     dE             d eps       ncg     rms          rms(c)
DAV:   1    -0.288871476545E+03   -0.28887E+03   -0.77804E+00  5912   0.155E+01    0.327E+00
DAV:   2    -0.288574056199E+03    0.29742E+00   -0.50760E-01  7168   0.644E+00    0.154E+00
DAV:   3    -0.288564546926E+03    0.95093E-02   -0.13543E-01  6568   0.143E+00    0.814E-01
DAV:   4    -0.288565902304E+03   -0.13554E-02   -0.43252E-02  7000   0.160E+00    0.351E-01
DAV:   5    -0.288563045233E+03    0.28571E-02   -0.83173E-03  7056   0.737E-01    0.109E-01
DAV:   6    -0.288563113812E+03   -0.68579E-04   -0.19048E-03  6792   0.246E-01    0.356E-02
DAV:   7    -0.288563107730E+03    0.60827E-05   -0.14287E-04  6520   0.868E-02    0.309E-02
DAV:   8    -0.288563094883E+03    0.12847E-04   -0.97847E-05  6328   0.797E-02    0.907E-03
DAV:   9    -0.288563092575E+03    0.23078E-05   -0.11893E-05  3520   0.375E-02
   1 F= -.28856309E+03 E0= -.28856309E+03  d E =-.312993E-25

S10, as DFT relaxed it:
P1; a 6.382, b 7.746, c 14.481, α 91.4, β 91.9, γ 91.2
Zr 0.270 0.454 0.691
Zr 0.757 0.958 0.553
Zr 0.741 0.525 0.808
Zr 0.204 0.016 0.937
Zr 0.232 0.439 0.201
Zr 0.705 0.925 0.027
Zr 0.741 0.513 0.294
Zr 0.250 0.022 0.454
B 0.704 0.144 0.888
B 0.425 0.702 0.868
B 0.772 0.342 0.653
B 0.257 0.839 0.606
B 0.749 0.148 0.404
B 0.247 0.646 0.348
B 0.728 0.293 0.150
B 0.208 0.791 0.078
Cl 0.730 0.792 0.197
Cl 0.224 0.157 0.769
Cl 0.239 0.344 0.521
Cl 0.770 0.820 0.719
Cl 0.748 0.657 0.466
Cl 0.238 0.140 0.286
Cl 0.235 0.266 0.050
Cl 0.019 0.520 0.921
O 0.412 0.551 0.813
O 0.942 0.434 0.695
O 0.268 0.812 0.864
O 0.785 0.190 0.608
O 0.882 0.058 0.918
O 0.586 0.420 0.673
O 0.433 0.922 0.574
O 0.700 0.279 0.833
O 0.530 0.075 0.928
O 0.617 0.719 0.914
O 0.082 0.917 0.570
O 0.256 0.692 0.653
O 0.066 0.566 0.313
O 0.908 0.380 0.184
O 0.254 0.790 0.400
O 0.724 0.146 0.100
O 0.924 0.061 0.435
O 0.557 0.381 0.184
O 0.383 0.879 0.048
O 0.749 0.294 0.357
O 0.573 0.071 0.440
O 0.419 0.565 0.313
O 0.029 0.862 0.038
O 0.216 0.653 0.132
Zr has 6 or 7 Cl/O at 1.94–2.69 Å; B has 3 O at 1.33–1.40 Å.

The relaxation of S10 on the coarser k-mesh, printed by the script:
step   energy/eV  volume/Å³  force/(eV/Å)  pressure/GPa  cycles
   1  -576.76409    714.761        0.3306         1.121       8
   2  -576.74132    725.255        0.3177         0.348      13
   3  -576.80301     715.28        0.1062        -0.145      13
   4  -576.79231    712.778        0.1633        -0.062      11
   5  -576.80923    715.129        0.0177         0.041      13

VASP's OSZICAR for S10, on the final 4×3×2 k-mesh:
       N       E                     dE             d eps       ncg     rms          rms(c)
DAV:   1    -0.577270347376E+03   -0.57727E+03   -0.14518E+01  8040   0.162E+01    0.414E+00
DAV:   2    -0.576855100554E+03    0.41525E+00   -0.78935E-01  9296   0.554E+00    0.214E+00
DAV:   3    -0.576828614571E+03    0.26486E-01   -0.26554E-01  7704   0.139E+00    0.966E-01
DAV:   4    -0.576830950526E+03   -0.23360E-02   -0.68610E-02  8960   0.156E+00    0.421E-01
DAV:   5    -0.576826572508E+03    0.43780E-02   -0.14591E-02  9152   0.698E-01    0.139E-01
DAV:   6    -0.576826662246E+03   -0.89739E-04   -0.19426E-03  8896   0.178E-01    0.474E-02
DAV:   7    -0.576826656786E+03    0.54602E-05   -0.23284E-04  8848   0.632E-02    0.292E-02
DAV:   8    -0.576826644935E+03    0.11851E-04   -0.22409E-05  4760   0.396E-02
   1 F= -.57682664E+03 E0= -.57682664E+03  d E =-.203595E-12

S12, as DFT relaxed it:
Pm; a 10.668, b 6.391, c 10.749, α 90.0, β 96.8, γ 90.0
Zr 1b 0.575 0.500 0.961
Zr 1a 0.462 0.000 0.448
Zr 1a 0.437 0.000 0.974
Zr 1b 0.531 0.500 0.598
Zr 1b 0.057 0.500 0.530
Zr 1a 0.979 0.000 0.933
Zr 1a 0.923 0.000 0.464
Zr 1b 0.041 0.500 0.068
B 1a 0.514 0.000 0.690
B 1b 0.328 0.500 0.989
B 1a 0.686 0.000 0.998
B 1b 0.474 0.500 0.351
B 1a 0.014 0.000 0.181
B 1b 0.808 0.500 0.488
B 1a 0.172 0.000 0.519
B 1b 0.993 0.500 0.820
Cl 1a 0.202 0.000 0.863
Cl 1b 0.805 0.500 0.089
Cl 1a 0.369 0.000 0.201
Cl 1b 0.565 0.500 0.222
Cl 1a 0.684 0.000 0.367
Cl 1b 0.133 0.500 0.306
Cl 1b 0.294 0.500 0.642
Cl 1a 0.868 0.000 0.697
O 1b 0.586 0.500 0.787
O 2c 0.399 0.675 0.971
O 2c 0.613 0.823 0.008
O 1b 0.215 0.500 0.028
O 1a 0.806 0.000 0.973
O 2c 0.528 0.826 0.618
O 2c 0.455 0.322 0.410
O 1a 0.475 0.000 0.802
O 2c 0.881 0.675 0.472
O 2c 0.097 0.824 0.524
O 1b 0.694 0.500 0.527
O 1a 0.292 0.000 0.497
O 2c 0.030 0.824 0.109
O 2c 0.988 0.324 0.893
O 1a 0.975 0.000 0.295
O 1b 0.009 0.500 0.699
Zr has 5 to 7 Cl/O at 1.89–2.68 Å, not counting longer bonds; B has 3 Cl/O at 1.32–1.79 Å.

The relaxation of S12 on the coarser k-mesh, printed by the script:
step   energy/eV  volume/Å³  force/(eV/Å)  pressure/GPa  cycles
   1  -576.62821    730.312        0.3307         1.091       8
   2  -576.61828    721.097        0.3511         1.571      10
   3  -576.67817    727.628        0.0441        -0.049      12
   4  -576.67693    725.979        0.0626         0.037      11
   5  -576.68069    727.579        0.0244          0.03      12

VASP's OSZICAR for S12, on the final 4×2×2 k-mesh:
       N       E                     dE             d eps       ncg     rms          rms(c)
DAV:   1    -0.577056677883E+03   -0.57706E+03   -0.14484E+01  6928   0.163E+01    0.401E+00
DAV:   2    -0.576729146735E+03    0.32753E+00   -0.64577E-01  8112   0.473E+00    0.214E+00
DAV:   3    -0.576700551555E+03    0.28595E-01   -0.23459E-01  7496   0.143E+00    0.890E-01
DAV:   4    -0.576701144270E+03   -0.59271E-03   -0.44690E-02  7776   0.129E+00    0.309E-01
DAV:   5    -0.576699660949E+03    0.14833E-02   -0.70844E-03  7768   0.450E-01    0.130E-01
DAV:   6    -0.576699713604E+03   -0.52655E-04   -0.11784E-03  7224   0.118E-01    0.496E-02
DAV:   7    -0.576699682741E+03    0.30863E-04   -0.12291E-04  6488   0.436E-02    0.160E-02
DAV:   8    -0.576699685152E+03   -0.24104E-05   -0.90538E-06  3968   0.179E-02
   1 F= -.57669969E+03 E0= -.57669969E+03  d E =-.693435E-44

S14, as DFT relaxed it:
C2/m; a 15.379, b 6.399, c 10.893, α 90.0, β 134.7, γ 90.0
Zr 4i 0.811 0.500 0.535
Zr 4i 0.773 0.000 0.090
B 4i 0.242 0.500 0.815
B 4i 0.072 0.000 0.360
Cl 4i 0.038 0.500 0.794
Cl 4i 0.321 0.000 0.788
O 8j 0.145 0.825 0.412
O 8j 0.740 0.676 0.095
O 4i 0.210 0.500 0.664
O 4i 0.953 0.000 0.276
Zr has 7 Cl/O at 1.96–2.66 Å; B has 3 O at 1.34–1.39 Å.

The relaxation of S14 on the coarser k-mesh, printed by the script:
step   energy/eV  volume/Å³  force/(eV/Å)  pressure/GPa  cycles
   1  -288.18984    377.886        0.3127         1.201      12
   2  -288.21152    380.696        0.0162        -0.044      12

VASP's OSZICAR for S14, on the final 4×3×3 k-mesh:
       N       E                     dE             d eps       ncg     rms          rms(c)
DAV:   1    -0.288564321604E+03   -0.28856E+03   -0.71546E+00  5416   0.154E+01    0.328E+00
DAV:   2    -0.288225990620E+03    0.33833E+00   -0.57418E-01  6312   0.667E+00    0.157E+00
DAV:   3    -0.288213767169E+03    0.12223E-01   -0.16012E-01  5530   0.154E+00    0.823E-01
DAV:   4    -0.288215432667E+03   -0.16655E-02   -0.53005E-02  6336   0.178E+00    0.385E-01
DAV:   5    -0.288211605144E+03    0.38275E-02   -0.10088E-02  6378   0.813E-01    0.116E-01
DAV:   6    -0.288211760328E+03   -0.15518E-03   -0.17903E-03  5752   0.204E-01    0.320E-02
DAV:   7    -0.288211812969E+03   -0.52641E-04   -0.23364E-04  6226   0.874E-02    0.403E-02
DAV:   8    -0.288211784418E+03    0.28551E-04   -0.91666E-05  5752   0.843E-02    0.669E-03
DAV:   9    -0.288211791666E+03   -0.72485E-05   -0.22243E-05  4208   0.206E-02    0.635E-03
DAV:  10    -0.288211798023E+03   -0.63565E-05   -0.30314E-06  3224   0.162E-02
   1 F= -.28821180E+03 E0= -.28821180E+03  d E =-.161219E-38

S64, as DFT relaxed it:
Pmma; a 6.461, b 5.113, c 6.044, α 90.0, β 90.0, γ 90.0
Zr 2e 0.750 0.000 0.638
B 2e 0.750 0.000 0.184
Cl 2f 0.750 0.500 0.624
O 4i 0.077 0.000 0.680
O 2e 0.750 0.000 0.964
Zr has 7 Cl/O at 1.98–2.56 Å; B has 3 O at 1.33–1.39 Å.

The relaxation of S64 on the coarser k-mesh, printed by the script:
step   energy/eV  volume/Å³  force/(eV/Å)  pressure/GPa  cycles
   1  -143.91077    197.738        0.3069         1.173      11
   2  -143.92167    199.667        0.0132        -0.007      12

VASP's OSZICAR for S64, on the final 5×4×4 k-mesh:
       N       E                     dE             d eps       ncg     rms          rms(c)
DAV:   1    -0.144097510874E+03   -0.14410E+03   -0.33661E+00  3752   0.135E+01    0.229E+00
DAV:   2    -0.143932533174E+03    0.16498E+00   -0.28692E-01  4904   0.619E+00    0.111E+00
DAV:   3    -0.143924824617E+03    0.77086E-02   -0.68379E-02  4126   0.138E+00    0.594E-01
DAV:   4    -0.143925198132E+03   -0.37351E-03   -0.23263E-02  4904   0.153E+00    0.234E-01
DAV:   5    -0.143923956963E+03    0.12412E-02   -0.36712E-03  4752   0.626E-01    0.670E-02
DAV:   6    -0.143924014446E+03   -0.57483E-04   -0.78742E-04  4064   0.180E-01    0.256E-02
DAV:   7    -0.143924017686E+03   -0.32397E-05   -0.38489E-05  4644   0.511E-02    0.216E-02
DAV:   8    -0.143924015617E+03    0.20686E-05   -0.40595E-05  4064   0.608E-02    0.521E-03
DAV:   9    -0.143924017031E+03   -0.14136E-05   -0.46701E-06  2686   0.193E-02
   1 F= -.14392402E+03 E0= -.14392402E+03  d E =-.310284E-21

Zr3BCl3O6, as DFT relaxed it:
P212121; a 6.514, b 9.151, c 13.020, α 90.0, β 90.0, γ 90.0
Zr 4a 0.750 0.015 0.267
Zr 4a 0.746 0.555 0.778
Zr 4a 0.454 0.783 0.930
B 4a 0.013 0.771 0.843
Cl 4a 0.787 0.088 0.936
Cl 4a 0.825 0.470 0.957
Cl 4a 0.311 0.260 0.853
O 4a 0.448 0.932 0.817
O 4a 0.282 0.728 0.132
O 4a 0.447 0.606 0.835
O 4a 0.550 0.601 0.218
O 4a 0.544 0.860 0.216
O 4a 0.632 0.736 0.062
Zr has 5 or 7 Cl/O at 2.01–2.61 Å; B has 4 O at 1.44–1.54 Å.

The relaxation of Zr3BCl3O6 on the coarser k-mesh, printed by the script:
step   energy/eV  volume/Å³  force/(eV/Å)  pressure/GPa  cycles
   1  -687.79573    768.745        0.1543         1.653      10
   2  -687.84827    776.124        0.0355        -0.017      12

VASP's OSZICAR for Zr3BCl3O6, on the final 4×3×2 k-mesh:
       N       E                     dE             d eps       ncg     rms          rms(c)
DAV:   1    -0.688578703380E+03   -0.68858E+03   -0.19274E+01  8110   0.153E+01    0.515E+00
DAV:   2    -0.687920017398E+03    0.65869E+00   -0.14028E+00  9210   0.684E+00    0.249E+00
DAV:   3    -0.687886168685E+03    0.33849E-01   -0.39375E-01  8620   0.168E+00    0.121E+00
DAV:   4    -0.687887424066E+03   -0.12554E-02   -0.12403E-01  9130   0.174E+00    0.599E-01
DAV:   5    -0.687880090295E+03    0.73338E-02   -0.35364E-02  8990   0.940E-01    0.231E-01
DAV:   6    -0.687879990106E+03    0.10019E-03   -0.38810E-03  9130   0.251E-01    0.985E-02
DAV:   7    -0.687879887804E+03    0.10230E-03   -0.48557E-04  8990   0.842E-02    0.381E-02
DAV:   8    -0.687879848920E+03    0.38884E-04   -0.41224E-05  5450   0.316E-02    0.143E-02
DAV:   9    -0.687879847272E+03    0.16486E-05   -0.16968E-05  4730   0.168E-02
   1 F= -.68787985E+03 E0= -.68787985E+03  d E =-.751820E-30

BCl3, as DFT relaxed it:
P63/m; a 5.999, b 5.999, c 6.360, α 90.0, β 90.0, γ 120.0
B 2c 0.333 0.667 0.250
Cl 6h 0.052 0.369 0.250
B has 3 Cl at 1.74 Å.

The relaxation of BCl3 on the coarser k-mesh, printed by the script:
step  energy/eV  volume/Å³  force/(eV/Å)  pressure/GPa  cycles
   1  -58.27095    225.041        0.0067        -0.516       7
   2  -58.28757    220.568        0.0129        -0.449       9
   3  -58.31842    211.129         0.009        -0.297       8
   4  -58.33555    202.132        0.0025        -0.069       8
   5  -58.33747    197.254         0.004         0.117       9
   6  -58.33756    198.265        0.0005          0.06       9

VASP's OSZICAR for BCl3, on the final 5×5×4 k-mesh:
       N       E                     dE             d eps       ncg     rms          rms(c)
DAV:   1    -0.583378216568E+02   -0.58338E+02   -0.12847E+00  1248   0.826E+00    0.232E+00
DAV:   2    -0.583367499397E+02    0.10717E-02   -0.37590E-02  1552   0.121E+00    0.137E+00
DAV:   3    -0.583374660220E+02   -0.71608E-03   -0.91598E-03  1512   0.507E-01    0.146E-01
DAV:   4    -0.583376859461E+02   -0.21992E-03   -0.80933E-04  1640   0.150E-01    0.803E-02
DAV:   5    -0.583376973960E+02   -0.11450E-04   -0.51990E-05  1496   0.451E-02    0.307E-02
DAV:   6    -0.583377006903E+02   -0.32943E-05   -0.33371E-05  1648   0.248E-02    0.883E-03
DAV:   7    -0.583377009508E+02   -0.26047E-06   -0.27484E-06  1024   0.108E-02
   1 F= -.58337701E+02 E0= -.58337701E+02  d E =-.274560E-14

Cl, as DFT relaxed it:
Cmce; a 6.240, b 4.033, c 8.147, α 90.0, β 90.0, γ 90.0
Cl 8f 0.500 0.624 0.607
Cl–Cl contacts of 2.01 Å.

The relaxation of Cl on the coarser k-mesh, printed by the script:
step  energy/eV  volume/Å³  force/(eV/Å)  pressure/GPa  cycles
   1  -23.66124    116.635        0.1035        -0.863       8
   2  -23.67282    114.316        0.1078        -0.774       8
   3  -23.70337    108.777        0.0908        -0.521      10
   4  -23.72054    104.016        0.0641        -0.187       9
   5  -23.72229    101.725        0.0062         0.141       8
   6  -23.72254    102.509        0.0015         0.087      10

VASP's OSZICAR for Cl, on the final 10×10×4 k-mesh:
       N       E                     dE             d eps       ncg     rms          rms(c)
DAV:   1    -0.237253834273E+02   -0.23725E+02   -0.67795E-01  6016   0.501E+00    0.147E+00
DAV:   2    -0.237227980516E+02    0.25854E-02   -0.18801E-02  8072   0.640E-01    0.880E-01
DAV:   3    -0.237225811953E+02    0.21686E-03   -0.40107E-03  7096   0.297E-01    0.803E-02
DAV:   4    -0.237225615765E+02    0.19619E-04   -0.32160E-04  7400   0.830E-02    0.334E-02
DAV:   5    -0.237225591882E+02    0.23884E-05   -0.34636E-05  7776   0.254E-02    0.232E-02
DAV:   6    -0.237225604583E+02   -0.12701E-05   -0.29914E-06  7424   0.112E-02    0.831E-03
DAV:   7    -0.237225612304E+02   -0.77212E-06   -0.10782E-06  4920   0.471E-03
   1 F= -.23722561E+02 E0= -.23722561E+02  d E =-.555138E-15
